# The study of a defect for S2: KLuBr4

Its self-consistent runs, the preliminary ones and those for corrections included. Energies and band edges depend on the cutoff and k-points, and different programs and functionals share no zero. A gap that is reported also takes in k-points off these meshes
| Program | Functional | Cutoff (eV) | Cell | Å³/atom | k-points | Energy (eV) | Band edges on its mesh (eV) | Pressure (GPa) | Largest force (eV/Å) |
| --- | --- | --- | --- | --- | --- | --- | --- | --- | --- |
| Our DFT code | r2scan+rvv10 | 500 | K4Lu4Br16 | 33.691 | 6 | −109843.32368 | 2.3522 7.0480 | −0.185 | 0.0515 |
| Our DFT code | r2scan+rvv10 | 500 | K4Lu4Br16 | 33.539 | 6 | −109843.32695 | 2.3945 7.0970 | 0.005 | 0.0060 |
| Our DFT code | r2scan+rvv10 | 500 | K4Lu4Br16 | 33.539 | 21 | −109843.32723 | 2.3945 7.0886 | 0.005 | 0.0061 |
| Our DFT code | r2scan (the frozen core as stored) | 500 | K4Lu4Br16 | 33.539 | 6 | −109880.01508 | 2.4020 7.1315 | 0.658 | 0.0171 |
| Our DFT code | r2scan (the frozen core as stored) | 500 | K4Lu4Br16 | 33.539 | 21 | −109880.01533 | 2.4020 7.1241 | 0.658 | 0.0171 |
| Our DFT code | r2scan (the frozen core as stored) | 500 | K4Lu4Br16 | 33.539 | 21 | −109880.01533 | 2.4020 7.1241 |  |  |
| Our DFT code | hse06 (the frozen core as stored) | 500 | K4Lu4Br16 | 33.539 | 4 | −109690.79692 | 1.9533 7.4800 |  |  |
| Our DFT code | r2scan (the frozen core as stored) | 500 | K4Lu4Br16 | 33.539 | 12 | −109880.01532 | 2.4020 7.1237 | 0.658 | 0.0171 |
| VASP | r2scan | 330 | K4Lu4Br16 | 33.539 | 12 | −437.77863 |  | 0.811 | 0.0278 |
| VASP | r2scan+rvv10 | 330 | K4Lu4Br16 | 33.539 | 12 | −430.15489 |  | 0.212 | 0.0405 |
| Our DFT code | r2scan | 500 | K4Lu4Br16 | 33.539 | 6 | −109880.01983 | 2.4073 7.1351 | 0.676 | 0.0160 |
| Our DFT code | r2scan | 500 | K4Lu4Br16 | 33.539 | 21 | −109880.02009 | 2.4073 7.1277 | 0.676 | 0.0160 |
| Our DFT code | r2scan | 500 | K4Lu4Br16 | 33.539 | 6 | −109880.01983 | 2.4073 7.1351 |  |  |
| Our DFT code | r2scan | 500 | K4Lu4Br16 | 33.539 | 7 | −109880.01983 | 2.4073 7.1350 |  |  |
| VASP | r2scan+rvv10 | 330 | Ce1 | 25.383 | 73 | −30.59086 |  | −1.105 | 0.0000 |
| VASP | r2scan+rvv10 | 330 | K1 | 76.265 | 35 | −5.71402 |  | −0.085 | 0.0000 |
| VASP | r2scan+rvv10 | 330 | Lu2 | 28.982 | 95 | −74.58813 |  | −0.644 | 0.0000 |
| Our DFT code | r2scan+rvv10 (spin) | 500 | Lu2Br6 | 36.146 | 14 | −46247.11434 | 1.7738 6.4615 | −0.588 | 0.0665 |
| Our DFT code | r2scan+rvv10 | 500 | Lu2Br6 | 32.481 | 10 | −46247.20155 | 3.0421 7.4680 | 0.110 | 0.0125 |
| Our DFT code | r2scan+rvv10 | 500 | Lu2Br6 | 32.677 | 10 | −46247.20200 | 2.9685 7.4154 | 0.001 | 0.0007 |
| Our DFT code | r2scan+rvv10 | 500 | Lu2Br6 | 32.677 | 55 | −46247.20237 | 2.9685 7.2463 | 0.001 | 0.0007 |
| Our DFT code | r2scan+rvv10 (spin) | 500 | K8Lu4Br20 | 30.906 | 6 | −127192.64953 | 3.0545 7.8544 | −0.629 | 0.0583 |
| Our DFT code | r2scan+rvv10 | 500 | K8Lu4Br20 | 29.704 | 5 | −127192.74566 | 3.4355 8.2111 | 0.077 | 0.0270 |
| Our DFT code | r2scan+rvv10 | 500 | K8Lu4Br20 | 29.704 | 16 | −127192.74663 | 3.4354 8.2035 | 0.077 | 0.0267 |
| Our DFT code | r2scan+rvv10 (spin) | 500 | K8Ce4Br20 | 32.956 | 6 | −94581.68682 | 4.2529 5.2696 | −0.762 | 0.0900 |
| Our DFT code | r2scan+rvv10 (spin) | 500 | K8Ce4Br20 | 31.429 | 5 | −94581.81315 | 4.7453 5.7568 | 0.047 | 0.0315 |
| Our DFT code | r2scan+rvv10 | 420 | K8Ce4Br20 | 31.429 | 5 | −94578.88068 |  | −0.036 | 0.0890 |
| Our DFT code | r2scan+rvv10 (spin) | 420 | K8Ce4Br20 | 31.429 | 5 | −94581.76483 | 4.7415 5.7630 | 0.049 | 0.0315 |
| Our DFT code | r2scan+rvv10 (spin) | 420 | K8Ce4Br20 | 31.429 | 5 | −94581.76566 | 4.7312 5.7915 | 0.049 | 0.0313 |
| Our DFT code | r2scan+rvv10 (spin) | 420 | K8Ce4Br20 | 31.429 | 5 | −94581.76625 | 4.7476 5.7592 | 0.049 | 0.0307 |
| Our DFT code | r2scan+rvv10 (spin) | 500 | K8Ce4Br20 | 31.429 | 14 | −94581.81386 | 4.7437 5.7582 | 0.046 | 0.0314 |

Its other runs
| Program | Run | Functional | Cutoff or basis | Atoms | k-mesh | Charge | Energy (eV) | Levels round the gap (eV) |
| --- | --- | --- | --- | --- | --- | --- | --- | --- |
| VASP | supercell | pbesol | 300 eV | 48 | one point |  | −193.94926 | −1.447 −1.391 2.869 2.901 |
| VASP | supercell | pbesol | 300 eV | 48 | one point | +1 | −195.38174 | −1.211 −1.165 −0.504 −0.391 |
| VASP | supercell | pbesol | 300 eV | 48 | one point | -1 | −192.18652 | −1.179 2.824 2.833 2.843 |
| VASP | supercell | pbesol | 300 eV | 48 | one point | -1 | −192.20256 | −1.145 2.777 2.794 2.798 |
| VASP | supercell | pbesol | 300 eV | 48 | one point | -1 | −192.18190 | −1.180 2.845 2.855 2.865 |
| VASP | supercell | pbesol | 300 eV | 48 | one point | -1 | −192.18044 | −1.154 2.808 2.821 2.826 |
| VASP | supercell | pbesol | 300 eV | 48 | one point | -1 | −192.16783 | −1.210 2.759 2.769 2.777 |
| VASP | supercell | pbesol | 300 eV | 48 | one point | -1 | −192.61150 | 2.645 2.742 2.807 2.857; −1.192 −1.107 2.812 2.919 |
| VASP | supercell | pbesol | 300 eV | 48 | one point |  | −194.99806 | −1.274 1.305 1.501 1.542; −1.318 −1.270 1.898 1.993 |
| VASP | supercell | pbesol | 300 eV | 48 | one point |  | −195.16919 | −1.271 1.454 1.724 1.763; −1.320 −1.270 2.227 2.265 |
| VASP | supercell | pbesol | 300 eV | 48 | one point |  | −195.16465 | −1.268 1.450 1.721 1.762; −1.318 −1.267 2.225 2.262 |
| VASP | supercell | r2scan+rvv10 | 330 eV | 48 | one point |  | −860.31187 | −1.740 −1.681 3.088 3.111 |
| VASP | supercell | r2scan+rvv10 | 330 eV | 48 | one point | +1 | −853.21234 | −1.485 −1.439 −0.733 −0.577 |
| VASP | supercell | r2scan+rvv10 | 330 eV | 48 | one point | -1 | −851.09972 | 2.134 2.487 3.002 3.080; −1.425 −1.367 3.002 3.096 |
| VASP | supercell | r2scan+rvv10 | 330 eV | 48 | one point |  | −853.69887 | −1.546 0.462 1.633 1.667; −1.597 −1.544 2.442 2.456 |
| VASP | supercell | pbesol | 300 eV | 48 | one point |  | −193.94725 | −1.446 −1.393 2.871 2.893 |
| VASP | supercell | r2scan+rvv10 | 330 eV | 48 | one point |  | −853.24827 | −1.447 1.531 2.684 2.736; −1.504 −1.447 3.065 3.172 |
